# A search for the easiest hydrolysis for S370: Hg3Bi5Cl28

Its self-consistent runs, the preliminary ones and those for corrections included. Energies and band edges depend on the cutoff and k-points, and different programs and functionals share no zero
| Program | Functional | Cutoff (eV) | Cell | Å³/atom | k-points | Energy (eV) | Pressure (GPa) | Largest force (eV/Å) |
| --- | --- | --- | --- | --- | --- | --- | --- | --- |
| VASP | r2scan+rvv10 (spin) | 500 | Cl4 | 29.159 | 15 | −23.65406 |  | 0.0891 |
| VASP | r2scan+rvv10 | 600 | Cl4 | 25.712 | 12 | −23.71812 | 0.001 | 0.0038 |
| VASP | r2scan+rvv10 | 600 | Cl4 | 25.576 | 12 | −23.72197 | 0.000 | 0.0074 |
| VASP | r2scan+rvv10 | 600 | Cl4 | 25.576 | 42 | −23.72262 | 0.094 | 0.0053 |
| VASP | r2scan+rvv10 (spin) | 500 | Bi2Cl6 | 27.472 | 11 | −159.80792 |  | 0.0379 |
| VASP | r2scan+rvv10 | 600 | Bi2Cl6 | 25.738 | 8 | −159.85771 | 0.055 | 0.0153 |
| VASP | r2scan+rvv10 | 600 | Bi2Cl6 | 25.738 | 28 | −159.86136 | 0.116 | 0.0211 |
| VASP | r2scan+rvv10 (spin) | 500 | Hg4Cl8 | 28.817 | 8 | −250.47770 |  | 0.0342 |
| VASP | r2scan+rvv10 | 600 | Hg4Cl8 | 26.480 | 6 | −250.61967 | 0.037 | 0.0074 |
| VASP | r2scan+rvv10 | 600 | Hg4Cl8 | 26.524 | 6 | −250.61997 | 0.015 | 0.0015 |
| VASP | r2scan+rvv10 | 600 | Hg4Cl8 | 26.524 | 22 | −250.64598 | 0.061 | 0.0121 |
| VASP | r2scan+rvv10 | 600 | O1H2 | 650.000 | 1 | −15.06425 | −0.002 | 0.0013 |
| VASP | r2scan+rvv10 | 600 | O1H2 | 650.000 | 1 | −15.06426 | −0.002 | 0.0012 |
| VASP | r2scan+rvv10 | 600 | Cl1H1 | 975.000 | 1 | −10.09777 | −0.000 | 0.0006 |
| VASP | r2scan+rvv10 | 600 | Cl1H1 | 975.000 | 1 | −10.09772 | −0.000 | 0.0006 |
| VASP | r2scan+rvv10 (spin) | 500 | Bi2Cl6 | 25.222 | 12 | −159.81692 |  | 0.1250 |
| VASP | r2scan+rvv10 | 600 | Bi2Cl6 | 25.045 | 8 | −159.82542 | 0.109 | 0.0078 |
| VASP | r2scan+rvv10 | 600 | Bi2Cl6 | 25.045 | 28 | −159.83935 | 0.067 | 0.0140 |
